# A pull to the peak of the stress for S10: Rb9Ca5Sn4H27

Its self-consistent runs, the preliminary ones and those for corrections included. Energies and band edges depend on the cutoff and k-points, and different programs and functionals share no zero. A gap that is reported also takes in k-points off these meshes
| Program | Functional | Cutoff (eV) | Cell | Å³/atom | k-points | Energy (eV) | Band edges on its mesh (eV) | Pressure (GPa) | Largest force (eV/Å) |
| --- | --- | --- | --- | --- | --- | --- | --- | --- | --- |
| Our DFT code | r2scan+rvv10 | 500 | Rb9Ca5Sn4H27 | 19.800 | 10 | −63183.04075 | 3.5374 5.4848 | −0.000 | 0.0010 |
| Our DFT code | r2scan+rvv10 | 500 | Rb9Ca5Sn4H27 | 19.800 | 26 | −63183.04087 | 3.5374 5.4848 | −0.000 | 0.0011 |
| Our DFT code | r2scan+rvv10 | 500 | Rb9Ca5Sn4H27 | 19.886 | 13 | −63183.03702 | 3.4997 5.4656 | −0.035 | 0.0008 |
| Our DFT code | r2scan+rvv10 | 500 | Rb9Ca5Sn4H27 | 20.085 | 13 | −63183.03047 | 3.4375 5.3974 | −0.165 | 0.0003 |
| Our DFT code | r2scan+rvv10 | 500 | Rb9Ca5Sn4H27 | 20.085 | 13 | −63183.02876 | 3.4139 5.4081 | −0.199 | 0.0011 |
| Our DFT code | r2scan+rvv10 | 500 | Rb9Ca5Sn4H27 | 19.885 | 13 | −63183.03378 | 3.5093 5.4584 | −0.049 | 0.0017 |
| Our DFT code | r2scan+rvv10 | 500 | Rb9Ca5Sn4H27 | 19.885 | 13 | −63183.03416 | 3.5003 5.4652 | −0.054 | 0.0007 |
| Our DFT code | r2scan+rvv10 | 500 | Rb9Ca5Sn4H27 | 19.885 | 13 | −63183.03338 | 3.5037 5.4710 | −0.031 | 0.0004 |
| Our DFT code | r2scan+rvv10 | 500 | Rb9Ca5Sn4H27 | 19.894 | 13 | −63183.03711 | 3.4965 5.4621 | −0.045 | 0.0007 |
| Our DFT code | r2scan+rvv10 | 500 | Rb9Ca5Sn4H27 | 20.167 | 13 | −63182.98029 | 3.3860 5.4026 | −0.174 | 0.0002 |
| Our DFT code | r2scan+rvv10 | 500 | Rb9Ca5Sn4H27 | 20.185 | 13 | −63182.98038 | 3.3806 5.3964 | −0.185 | 0.0006 |
| Our DFT code | r2scan+rvv10 | 500 | Rb9Ca5Sn4H27 | 20.548 | 13 | −63182.80251 | 3.2406 5.3313 | −0.337 | 0.0005 |
| Our DFT code | r2scan+rvv10 | 500 | Rb9Ca5Sn4H27 | 20.573 | 13 | −63182.80314 | 3.2339 5.3242 | −0.354 | 0.0004 |
| Our DFT code | r2scan+rvv10 | 500 | Rb9Ca5Sn4H27 | 20.934 | 13 | −63182.62281 | 3.0863 5.1525 | −0.164 | 0.0003 |
| Our DFT code | r2scan+rvv10 | 500 | Rb9Ca5Sn4H27 | 21.022 | 13 | −63182.65523 | 3.0201 5.1233 | −0.226 | 0.0007 |
| Our DFT code | r2scan+rvv10 | 500 | Rb9Ca5Sn4H27 | 21.038 | 13 | −63182.66011 | 2.9940 5.1083 | −0.231 | 0.0007 |
| Our DFT code | r2scan+rvv10 | 500 | Rb9Ca5Sn4H27 | 21.043 | 13 | −63182.66006 | 2.9952 5.1081 | −0.235 | 0.0001 |
| Our DFT code | r2scan+rvv10 | 500 | Rb9Ca5Sn4H27 | 20.382 | 13 | −63182.90516 | 3.3068 5.3570 | −0.277 | 0.0004 |
| Our DFT code | r2scan+rvv10 | 500 | Rb9Ca5Sn4H27 | 20.757 | 13 | −63182.67874 | 3.1602 5.2930 | −0.410 | 0.0002 |
| Our DFT code | r2scan+rvv10 | 500 | Rb9Ca5Sn4H27 | 20.765 | 13 | −63182.67956 | 3.1582 5.2914 | −0.417 | 0.0005 |
| Our DFT code | r2scan+rvv10 | 500 | Rb9Ca5Sn4H27 | 20.670 | 13 | −63182.74361 | 3.1964 5.3082 | −0.389 | 0.0002 |
| Our DFT code | r2scan+rvv10 | 500 | Rb9Ca5Sn4H27 | 20.859 | 13 | −63182.61363 | 3.1019 5.2505 | −0.396 | 0.0004 |
| Our DFT code | r2scan+rvv10 | 500 | Rb9Ca5Sn4H27 | 20.808 | 13 | −63182.68560 | 3.1034 5.1800 | −0.122 | 0.0002 |
| Our DFT code | r2scan+rvv10 | 500 | Rb9Ca5Sn4H27 | 20.872 | 13 | −63182.68054 | 3.0277 5.1436 | −0.153 | 0.0009 |
| Our DFT code | r2scan+rvv10 | 500 | Rb9Ca5Sn4H27 | 20.879 | 13 | −63182.69356 | 3.0568 5.1490 | −0.159 | 0.0008 |
| Our DFT code | r2scan+rvv10 | 500 | Rb9Ca5Sn4H27 | 20.911 | 13 | −63182.69400 | 3.0458 5.1398 | −0.177 | 0.0017 |
| Our DFT code | r2scan+rvv10 | 500 | Rb9Ca5Sn4H27 | 20.949 | 13 | −63182.69420 | 3.0321 5.1286 | −0.198 | 0.0003 |
